# Searches of neighbouring compositions: Ti2Si3Se9O

DFT here is VASP in r²SCAN+rVV10. “The potential” is a learned interatomic potential.

Ti2Si3Se10, as DFT relaxed it:
P1; a 3.556, b 6.129, c 34.479, α 91.7, β 90.0, γ 90.0
Ti 0.908 0.569 0.244
Ti 0.908 0.536 0.065
Ti 0.384 0.068 0.243
Ti 0.384 0.037 0.066
Si 0.895 0.378 0.822
Si 0.897 0.472 0.413
Si 0.395 0.665 0.692
Si 0.895 0.623 0.896
Si 0.896 0.716 0.487
Si 0.395 0.426 0.617
Se 0.391 0.709 0.110
Se 0.895 0.786 0.729
Se 0.900 0.894 0.199
Se 0.395 0.254 0.784
Se 0.397 0.839 0.525
Se 0.899 0.864 0.022
Se 0.391 0.744 0.288
Se 0.395 0.745 0.933
Se 0.896 0.839 0.426
Se 0.395 0.792 0.630
Se 0.899 0.211 0.110
Se 0.396 0.299 0.679
Se 0.391 0.396 0.199
Se 0.894 0.744 0.834
Se 0.897 0.350 0.475
Se 0.390 0.361 0.021
Se 0.900 0.241 0.287
Se 0.896 0.255 0.883
Se 0.397 0.350 0.376
Se 0.895 0.305 0.580
Ti has 6 Se at 2.51–2.60 Å; Si has 4 Se at 2.27–2.31 Å.

The relaxation of Ti2Si3Se10 on the coarser k-mesh, printed by the script:
step   energy/eV  volume/Å³  force/(eV/Å)  pressure/GPa  cycles
   1  -418.95711    734.105        0.1761         0.967      76
   2   -418.9571    734.105        0.1731         0.968      29
   3  -418.98266    748.865        0.1786         0.513      18
   4  -419.00809    751.159        0.0381         0.029      17

VASP's OSZICAR for Ti2Si3Se10, on the final 9×6×1 k-mesh:
       N       E                     dE             d eps       ncg     rms          rms(c)
DAV:   1    -0.420376257645E+03   -0.42038E+03   -0.80335E+00 12110   0.190E+01    0.753E+00
DAV:   2    -0.421347049145E+03   -0.97079E+00   -0.17469E+01 12900   0.315E+01    0.102E+01
DAV:   3    -0.419307213669E+03    0.20398E+01   -0.45378E+00 12860   0.188E+01    0.447E+00
DAV:   4    -0.419093167019E+03    0.21405E+00   -0.48503E-01 13480   0.460E+00    0.267E+00
DAV:   5    -0.419053142658E+03    0.40024E-01   -0.20459E-01 13310   0.262E+00    0.135E+00
DAV:   6    -0.419077789976E+03   -0.24647E-01   -0.14375E-01 12460   0.304E+00    0.115E+00
DAV:   7    -0.419051438828E+03    0.26351E-01   -0.55564E-02 13010   0.187E+00    0.463E-01
DAV:   8    -0.419048238579E+03    0.32002E-02   -0.12192E-02 13770   0.896E-01    0.233E-01
DAV:   9    -0.419047542811E+03    0.69577E-03   -0.57490E-03 12230   0.441E-01    0.973E-02
DAV:  10    -0.419047051094E+03    0.49172E-03   -0.84478E-04 13350   0.201E-01    0.504E-02
DAV:  11    -0.419046817843E+03    0.23325E-03   -0.75001E-04 12500   0.248E-01    0.739E-02
DAV:  12    -0.419046663598E+03    0.15424E-03   -0.54859E-04 12640   0.150E-01    0.225E-02
DAV:  13    -0.419046661250E+03    0.23482E-05   -0.14616E-04 13320   0.507E-02    0.148E-02
DAV:  14    -0.419046660420E+03    0.82975E-06   -0.43055E-05  9890   0.349E-02
   1 F= -.41904666E+03 E0= -.41903906E+03  d E =-.152105E-01

TiSiSe4, as DFT relaxed it:
P-1; a 3.554, b 6.119, c 27.582, α 84.7, β 90.0, γ 90.0
Ti 2i 0.239 0.704 0.611
Ti 2i 0.238 0.796 0.388
Si 2i 0.751 0.995 0.825
Si 2i 0.249 0.812 0.082
Se 2i 0.751 0.354 0.841
Se 2i 0.754 0.846 0.667
Se 2i 0.250 0.286 0.965
Se 2i 0.755 0.561 0.556
Se 2i 0.755 0.652 0.332
Se 2i 0.754 0.938 0.444
Se 2i 0.249 0.170 0.097
Se 2i 0.251 0.899 0.779
Ti has 6 Se at 2.51–2.60 Å; Si has 4 Se at 2.27–2.30 Å.

The relaxation of TiSiSe4 on the coarser k-mesh, printed by the script:
step   energy/eV  volume/Å³  force/(eV/Å)  pressure/GPa  cycles
   1  -342.05211    583.009        0.1737         0.924      39
   2  -342.07334    594.727        0.1775           0.5      15
   3  -342.09572    597.154        0.0313         0.033      13

VASP's OSZICAR for TiSiSe4, on the final 9×6×2 k-mesh:
       N       E                     dE             d eps       ncg     rms          rms(c)
DAV:   1    -0.345303396253E+03   -0.34530E+03   -0.10950E+01 20936   0.337E+01    0.791E+00
DAV:   2    -0.345248587700E+03    0.54809E-01   -0.28769E+01 20056   0.325E+01    0.155E+01
DAV:   3    -0.342379636392E+03    0.28690E+01   -0.39750E+01 20546   0.397E+01    0.324E+00
DAV:   4    -0.342481169998E+03   -0.10153E+00   -0.20298E+00 20696   0.602E+00    0.256E+00
DAV:   5    -0.342424841581E+03    0.56328E-01   -0.17843E-01 22352   0.307E+00    0.239E+00
DAV:   6    -0.342307282313E+03    0.11756E+00   -0.58941E-02 22360   0.231E+00    0.144E+00
DAV:   7    -0.342178744892E+03    0.12854E+00   -0.12638E-01 21984   0.349E+00    0.350E-01
DAV:   8    -0.342175392460E+03    0.33524E-02   -0.12244E-01 21112   0.135E+00    0.403E-01
DAV:   9    -0.342150874385E+03    0.24518E-01   -0.10777E-02 22536   0.879E-01    0.317E-01
DAV:  10    -0.342121882831E+03    0.28992E-01   -0.29348E-02 21496   0.148E+00    0.139E-01
DAV:  11    -0.342125418803E+03   -0.35360E-02   -0.32932E-02 20456   0.618E-01    0.116E-01
DAV:  12    -0.342125173104E+03    0.24570E-03   -0.21789E-03 21416   0.259E-01    0.917E-02
DAV:  13    -0.342126634377E+03   -0.14613E-02   -0.78695E-04 20128   0.380E-01    0.128E-01
DAV:  14    -0.342125323901E+03    0.13105E-02   -0.95953E-04 19352   0.407E-01    0.447E-02
DAV:  15    -0.342125259514E+03    0.64387E-04   -0.38712E-04 17888   0.125E-01    0.188E-02
DAV:  16    -0.342125277689E+03   -0.18176E-04   -0.15822E-04 18072   0.467E-02    0.125E-02
DAV:  17    -0.342125288828E+03   -0.11138E-04   -0.54388E-06 10320   0.298E-02    0.128E-02
DAV:  18    -0.342125278079E+03    0.10749E-04   -0.58467E-06  9808   0.400E-02    0.462E-03
DAV:  19    -0.342125278575E+03   -0.49636E-06   -0.11014E-05 11064   0.225E-02
   1 F= -.34212528E+03 E0= -.34211795E+03  d E =-.146521E-01

Si3Se5O, as DFT relaxed it:
P1; a 6.823, b 6.899, c 10.842, α 107.2, β 95.4, γ 91.0
Si 0.823 0.886 0.267
Si 0.305 0.859 0.221
Si 0.229 0.113 0.787
Si 0.494 0.536 0.011
Si 0.201 0.785 0.477
Si 0.209 0.583 0.732
Se 0.437 0.197 0.974
Se 0.563 0.090 0.278
Se 0.053 0.056 0.192
Se 0.010 0.358 0.785
Se 0.021 0.859 0.798
Se 0.784 0.556 0.137
Se 0.529 0.622 0.826
Se 0.884 0.883 0.477
Se 0.235 0.479 0.514
Se 0.416 0.028 0.618
O 0.330 0.676 0.090
O 0.272 0.749 0.332
Si has 4 Se/O at 1.62–2.30 Å.

The relaxation of Si3Se5O on the coarser k-mesh, printed by the script:
step   energy/eV  volume/Å³  force/(eV/Å)  pressure/GPa  cycles
   1  -221.13337    476.955        0.1559         0.886      10
   2  -221.14054    486.556         0.157         0.503      13
   3  -221.15093     485.16        0.0276         0.016      11
   4  -221.15127    484.931        0.0184        -0.003      10

VASP's OSZICAR for Si3Se5O, on the final 4×4×3 k-mesh:
       N       E                     dE             d eps       ncg     rms          rms(c)
DAV:   1    -0.221230698276E+03   -0.22123E+03   -0.27027E+00  4897   0.110E+01    0.395E+00
DAV:   2    -0.221163515190E+03    0.67183E-01   -0.17621E-01  4824   0.211E+00    0.282E+00
DAV:   3    -0.221168678673E+03   -0.51635E-02   -0.17472E-01  5280   0.234E+00    0.434E-01
DAV:   4    -0.221159532233E+03    0.91464E-02   -0.45927E-02  4560   0.141E+00    0.355E-01
DAV:   5    -0.221160131313E+03   -0.59908E-03   -0.92792E-03  5584   0.493E-01    0.974E-02
DAV:   6    -0.221159977258E+03    0.15406E-03   -0.58165E-04  5856   0.260E-01    0.652E-02
DAV:   7    -0.221160038969E+03   -0.61711E-04   -0.63335E-04  5744   0.126E-01    0.473E-02
DAV:   8    -0.221159987845E+03    0.51124E-04   -0.16403E-04  6288   0.138E-01    0.133E-02
DAV:   9    -0.221159993880E+03   -0.60350E-05   -0.73371E-05  4233   0.302E-02    0.706E-03
DAV:  10    -0.221159994120E+03   -0.24058E-06   -0.28573E-06  2392   0.141E-02
   1 F= -.22115999E+03 E0= -.22115999E+03  d E =-.175177E-21

Si2Se3O, as DFT relaxed it:
P-1; a 6.377, b 6.639, c 7.872, α 99.7, β 99.1, γ 114.5
Si 2i 0.848 0.108 0.521
Si 2i 0.465 0.958 0.169
Se 2i 0.381 0.197 0.026
Se 2i 0.779 0.742 0.522
Se 2i 0.143 0.675 0.219
O 2i 0.651 0.112 0.363
Si has 4 Se/O at 1.64–2.28 Å.

The relaxation of Si2Se3O on the coarser k-mesh, printed by the script:
step   energy/eV  volume/Å³  force/(eV/Å)  pressure/GPa  cycles
   1  -144.19778    285.649        0.2063          0.93      10
   2   -144.1977    291.395        0.1944         0.646      11
   3  -144.20751    289.531        0.0205        -0.034      11
   4  -144.20789    288.975        0.0196             0      10

VASP's OSZICAR for Si2Se3O, on the final 4×4×3 k-mesh:
       N       E                     dE             d eps       ncg     rms          rms(c)
DAV:   1    -0.144262879239E+03   -0.14426E+03   -0.18448E+00  3520   0.119E+01    0.329E+00
DAV:   2    -0.144209586924E+03    0.53292E-01   -0.11173E-01  3264   0.262E+00    0.232E+00
DAV:   3    -0.144212610616E+03   -0.30237E-02   -0.85192E-02  3896   0.169E+00    0.508E-01
DAV:   4    -0.144210126833E+03    0.24838E-02   -0.18946E-02  3824   0.137E+00    0.326E-01
DAV:   5    -0.144209918530E+03    0.20830E-03   -0.24713E-03  3230   0.293E-01    0.701E-02
DAV:   6    -0.144209882286E+03    0.36244E-04   -0.51243E-04  4128   0.244E-01    0.428E-02
DAV:   7    -0.144209913333E+03   -0.31047E-04   -0.19353E-04  4142   0.760E-02    0.428E-02
DAV:   8    -0.144209879423E+03    0.33910E-04   -0.56720E-05  4288   0.926E-02    0.142E-02
DAV:   9    -0.144209879515E+03   -0.92567E-07   -0.40357E-05  3932   0.369E-02    0.585E-03
DAV:  10    -0.144209879633E+03   -0.11757E-06   -0.12575E-06  1912   0.127E-02
   1 F= -.14420988E+03 E0= -.14420988E+03  d E =-.280377E-19

SiO2, as DFT relaxed it:
P3221; a 4.863, b 4.863, c 5.373, α 90.0, β 90.0, γ 120.0
Si 3a 0.000 0.464 0.333
O 6c 0.132 0.722 0.556
Si has 4 O at 1.61–1.62 Å.

The relaxation of SiO2 on the coarser k-mesh, printed by the script:
step  energy/eV  volume/Å³  force/(eV/Å)  pressure/GPa  cycles
   1  -88.07695    113.867        0.0463        -0.839       9
   2  -88.09082    111.604        0.0394        -0.393      10
   3  -88.09409    109.808         0.026        -0.094      11
   4  -88.09419    110.044        0.0043         0.047      11

VASP's OSZICAR for SiO2, on the final 6×6×4 k-mesh:
       N       E                     dE             d eps       ncg     rms          rms(c)
DAV:   1    -0.881261373196E+02   -0.88126E+02   -0.13329E+00  2960   0.824E+00    0.309E+00
DAV:   2    -0.880983415840E+02    0.27796E-01   -0.99596E-02  3472   0.250E+00    0.250E+00
DAV:   3    -0.880947841022E+02    0.35575E-02   -0.27158E-02  3616   0.875E-01    0.635E-01
DAV:   4    -0.880943534854E+02    0.43062E-03   -0.31748E-03  3808   0.584E-01    0.208E-01
DAV:   5    -0.880942916375E+02    0.61848E-04   -0.31457E-04  3312   0.106E-01    0.732E-02
DAV:   6    -0.880943039136E+02   -0.12276E-04   -0.28413E-05  3408   0.326E-02    0.492E-02
DAV:   7    -0.880943063317E+02   -0.24180E-05   -0.53708E-06  2640   0.245E-02
   1 F= -.88094306E+02 E0= -.88094306E+02  d E =-.463339E-27

Se, as DFT relaxed it:
P3221; a 4.321, b 4.321, c 5.025, α 90.0, β 90.0, γ 120.0
Se 3b 0.227 0.000 0.167
Se–Se contacts of 2.39 Å.

The relaxation of Se on the coarser k-mesh, printed by the script:
step  energy/eV  volume/Å³  force/(eV/Å)  pressure/GPa  cycles
   1  -42.43173     93.942        0.1435        -0.918       8
   2  -42.44611     92.073        0.1413        -0.785      10
   3  -42.48799      84.55        0.1591        -0.016      11
   4  -42.49432     79.294        0.0917         0.729      10
   5   -42.4967     81.234        0.0034         0.011      10

VASP's OSZICAR for Se, on the final 9×9×7 k-mesh:
       N       E                     dE             d eps       ncg     rms          rms(c)
DAV:   1    -0.424946337208E+02   -0.42495E+02   -0.27271E-01  3408   0.328E+00    0.180E-01
DAV:   2    -0.424967003051E+02   -0.20666E-02   -0.12193E-02  4392   0.531E-01    0.134E-01
DAV:   3    -0.424969755000E+02   -0.27519E-03   -0.60972E-04  3792   0.162E-01    0.247E-02
DAV:   4    -0.424969859572E+02   -0.10457E-04   -0.82491E-05  4392   0.472E-02    0.141E-02
DAV:   5    -0.424969899570E+02   -0.39999E-05   -0.12742E-05  3912   0.255E-02    0.354E-03
DAV:   6    -0.424969902248E+02   -0.26780E-06   -0.15070E-06  3768   0.547E-03
   1 F= -.42496990E+02 E0= -.42496990E+02  d E =-.401412E-13

Si, as DFT relaxed it:
Fd-3m (origin choice 1); a 5.431, b 5.431, c 5.431, α 90.0, β 90.0, γ 90.0
Si 8a 0.250 0.250 0.250
Si has 4 neighbours at 2.35 Å.

The relaxation of Si on the coarser k-mesh, printed by the script:
step  energy/eV  volume/Å³  force/(eV/Å)  pressure/GPa  cycles
   1  -17.39534      40.33             0        -0.631       6
   2  -17.39587     40.047             0         0.058       9

VASP's OSZICAR for Si, on the final 11×11×11 k-mesh:
       N       E                     dE             d eps       ncg     rms          rms(c)
DAV:   1    -0.174033457542E+02   -0.17403E+02   -0.31831E-01  3840   0.149E+00    0.244E+00
DAV:   2    -0.174041282621E+02   -0.78251E-03   -0.33758E-03  5040   0.170E-01    0.167E+00
DAV:   3    -0.174040156388E+02    0.11262E-03   -0.13376E-04  3920   0.362E-02    0.394E-01
DAV:   4    -0.174040643577E+02   -0.48719E-04   -0.42120E-06  4768   0.664E-03    0.223E-02
DAV:   5    -0.174040669336E+02   -0.25759E-05   -0.59584E-07  4496   0.213E-03    0.268E-03
DAV:   6    -0.174040669186E+02    0.15028E-07   -0.26370E-08  3360   0.498E-04
   1 F= -.17404067E+02 E0= -.17404067E+02  d E =-.169512E-09

The lowest states of the two searches for SiSe2, in the potential:
group  atoms  Å³/atom  meV/atom
Cmce      12    25.57       0.0
Cmce      12    25.57       0.0
P21/c     12    25.94       0.2
P21/c     12    25.93       0.2
P1        24    26.09       1.0
P-1       24    26.08       1.0
P21/c     24    26.57       2.6
P21/c     24    26.58       2.6
P1        24    26.14       3.3
P21/c     24    26.08       3.4
C2        12    25.91       3.8
P21/c     24    26.19       6.3

The lowest of them:
Cmce; a 10.934, b 11.429, c 4.911, α 90.0, β 90.0, γ 90.0
Si 8d 0.868 0.000 0.500
Se 8f 0.500 0.118 0.229
Se 8e 0.750 0.875 0.250
Si has 4 Se at 2.28 Å.

The lowest states of the two searches for Si2Se3O, in the potential:
group  atoms  Å³/atom  meV/atom
P-1       12    23.80       0.0
P-1       12    24.33       0.5
P1        18    25.63       1.3
P1        18    25.92       2.2
P1        18    25.89       5.9
P1        18    25.89       5.9
P1        18    26.26       9.1
P1        18    26.25       9.1
P1        18    24.93       9.1
P1        18    25.84      10.3
P-1       12    24.06      11.9
C2        12    23.65      12.2

The lowest of them:
P-1; a 6.346, b 6.611, c 7.854, α 99.8, β 99.0, γ 114.6
Si 2i 0.848 0.109 0.522
Si 2i 0.465 0.958 0.169
Se 2i 0.379 0.195 0.026
Se 2i 0.779 0.743 0.523
Se 2i 0.143 0.674 0.219
O 2i 0.650 0.112 0.364
Si has 4 Se/O at 1.63–2.27 Å.

The lowest states of the two searches for SiSeO, in the potential:
group  atoms  Å³/atom  meV/atom
Cmc21      6    20.13       0.0
Cmc21      6    20.14       0.0
Pnma      12    20.15       0.8
Pnma      12    20.16       0.8
Cm        12    20.54       3.1
P1        18    20.33       3.4
P21       24    20.50       3.7
P21       24    20.47       4.7
P21/c     12    20.70       5.5
P21/c     12    20.71       5.5
P21/c     12    20.75       6.2
P21/c     24    20.90       9.6

The lowest of them:
Cmc21; a 3.462, b 14.218, c 4.909, α 90.0, β 90.0, γ 90.0
Si 4a 0.000 0.935 0.408
Se 4a 0.500 0.838 0.496
O 4a 0.000 0.972 0.096
Si has 4 Se/O at 1.62–2.26 Å.

The lowest states of the two searches for Si3Se5O, in the potential:
group  atoms  Å³/atom  meV/atom
P1        18    26.50       0.0
P1        18    26.49       0.0
C2        18    25.40       5.5
Cc        18    26.68       5.6
P1        18    26.67       5.6
P1        36    26.51       6.2
P1        36    26.40       6.4
P1        18    27.05       6.6
P1        18    26.38       6.6
P1        18    26.38       6.6
Cc        18    26.17       8.1
P1        18    26.61       9.8

The lowest of them:
P1; a 6.791, b 6.857, c 10.784, α 107.2, β 95.5, γ 90.7
Si 0.821 0.887 0.267
Si 0.303 0.860 0.220
Si 0.231 0.113 0.787
Si 0.494 0.535 0.011
Si 0.201 0.785 0.477
Si 0.211 0.583 0.732
Se 0.439 0.196 0.974
Se 0.560 0.091 0.279
Se 0.049 0.056 0.192
Se 0.012 0.359 0.786
Se 0.021 0.859 0.797
Se 0.784 0.555 0.139
Se 0.531 0.620 0.825
Se 0.884 0.887 0.478
Se 0.234 0.477 0.513
Se 0.418 0.026 0.617
O 0.330 0.678 0.089
O 0.270 0.749 0.331
Si has 4 Se/O at 1.62–2.29 Å.

The lowest states of the two searches for TiSeO, in the potential:
group  atoms  Å³/atom  meV/atom
R-3m       6    15.17       0.0
R-3m       6    15.17       0.0
C2        18    15.18       0.3
Cm        18    15.20       0.6
R-3m       6    15.22       0.9
R-3m       6    15.22       0.9
Cm        18    15.26       1.4
Pmmn       6    16.91      18.7
Pmmn       6    16.91      18.7
P21/c     12    17.16      37.2
Cm         9    17.14      42.6
Pnma      12    17.10      43.1

The lowest of them:
R-3m; a 3.375, b 3.375, c 27.672, α 90.0, β 90.0, γ 120.0
Ti 6c 0.000 0.000 0.118
Se 6c 0.333 0.667 0.057
O 6c 0.000 0.000 0.194
Ti has 7 Se/O at 2.04–2.57 Å.

The lowest states of the two searches for TiSiSe4, in the potential:
group  atoms  Å³/atom  meV/atom
P-1       24    24.29       0.0
P1        24    24.37       1.5
P1        24    24.41       1.9
P1        24    24.08       6.4
P1        24    24.08       6.5
P-1       12    23.11       7.7
P2        24    23.12       8.0
Cc        24    23.09       9.0
P1        24    23.21       9.0
P1        12    23.29      10.0
P1        24    23.62      15.8
P1        24    24.67      16.0

The lowest of them:
P-1; a 3.522, b 6.098, c 27.287, α 95.7, β 90.0, γ 90.0
Ti 2i 0.768 0.702 0.390
Ti 2i 0.772 0.798 0.611
Si 2i 0.249 0.996 0.175
Si 2i 0.750 0.813 0.919
Se 2i 0.249 0.354 0.159
Se 2i 0.245 0.842 0.333
Se 2i 0.750 0.285 0.034
Se 2i 0.244 0.559 0.446
Se 2i 0.245 0.655 0.668
Se 2i 0.245 0.939 0.554
Se 2i 0.750 0.171 0.903
Se 2i 0.749 0.901 0.223
Ti has 6 Se at 2.49–2.62 Å; Si has 4 Se at 2.27–2.29 Å.

The lowest states of the two searches for Ti2Si3Se10, in the potential:
group  atoms  Å³/atom  meV/atom
P1        30    24.47       0.0
P1        30    24.48       0.0
P1        30    24.52       1.2
P1        30    24.56       2.0
P1        30    24.30       5.3
P1        30    24.31       5.3
P1        30    24.32       5.4
P1        30    24.37       6.4
P1        30    24.39       6.5
P1        30    24.47       7.8
P1        30    24.16      10.4
P1        30    24.24      11.3

The lowest of them:
P1; a 3.526, b 6.103, c 34.128, α 88.6, β 90.0, γ 90.0
Ti 0.082 0.432 0.243
Ti 0.083 0.462 0.066
Ti 0.623 0.933 0.242
Ti 0.624 0.961 0.067
Si 0.106 0.622 0.822
Si 0.104 0.527 0.413
Si 0.605 0.336 0.692
Si 0.106 0.379 0.896
Si 0.104 0.285 0.488
Si 0.604 0.573 0.617
Se 0.610 0.288 0.111
Se 0.105 0.216 0.730
Se 0.099 0.108 0.197
Se 0.606 0.746 0.784
Se 0.604 0.162 0.525
Se 0.100 0.132 0.022
Se 0.609 0.258 0.288
Se 0.606 0.258 0.934
Se 0.104 0.160 0.425
Se 0.605 0.208 0.630
Se 0.099 0.786 0.112
Se 0.604 0.702 0.679
Se 0.609 0.606 0.198
Se 0.106 0.256 0.834
Se 0.103 0.651 0.475
Se 0.610 0.636 0.021
Se 0.099 0.762 0.287
Se 0.106 0.746 0.884
Se 0.604 0.647 0.375
Se 0.104 0.694 0.579
Ti has 6 Se at 2.49–2.62 Å; Si has 4 Se at 2.27–2.29 Å.

The lowest states of the two searches for TiSi2Se5O, in the potential:
group  atoms  Å³/atom  meV/atom
Pm        18    22.77       0.0
Pm        18    24.80      12.0
Cm        18    24.50      17.0
Cm        18    25.51      19.3
P1        36    23.42      23.6
P1        18    23.98      26.2
Pm        18    25.42      33.1
Pm        18    23.35      33.8
Cm        18    23.00      35.7
P1        18    23.11      36.8
Cmc21     18    23.37      38.4
Pmn21     18    23.68      40.2

The lowest of them:
Pm; a 8.867, b 3.514, c 13.272, α 90.0, β 97.7, γ 90.0
Ti 1a 0.623 0.000 0.567
Ti 1b 0.440 0.500 0.737
Si 1a 0.889 0.000 0.146
Si 1a 0.227 0.000 0.120
Si 1a 0.977 0.000 0.412
Si 1a 0.226 0.000 0.887
Se 1a 0.907 0.000 0.569
Se 1b 0.139 0.500 0.397
Se 1a 0.773 0.000 0.287
Se 1b 0.125 0.500 0.789
Se 1a 0.343 0.000 0.615
Se 1b 0.550 0.500 0.445
Se 1b 0.701 0.500 0.721
Se 1b 0.809 0.500 0.042
Se 1b 0.383 0.500 0.167
Se 1a 0.479 0.000 0.889
O 1a 0.074 0.000 0.173
O 1a 0.171 0.000 0.998
Ti has 5 or 6 Se at 2.35–2.71 Å; Si has 4 Se/O at 1.61–2.30 Å.
